# A search for the first reaction for F1-1: Ce2CuSi3S9F

Its self-consistent runs, the preliminary ones and those for corrections included. Energies and band edges depend on the program, functional, cutoff and k-points
| Program | Functional | Cutoff (eV) | Cell | Å³/atom | k-points | Energy (eV) | Pressure (GPa) | Largest force (eV/Å) |
| --- | --- | --- | --- | --- | --- | --- | --- | --- |
| VASP | r2scan+rvv10 (spin) | 500 | Cu16Si4 | 11.700 | 4 | −205.63781 |  | 0.0251 |
| VASP | r2scan+rvv10 | 600 | Cu16Si4 | 11.543 | 6 | −205.21477 | 0.151 | 0.0025 |
| VASP | r2scan+rvv10 (spin) | 500 | Cu16Si4 | 11.543 | 11 | −205.45638 |  | 0.2121 |
| VASP | r2scan+rvv10 | 500 | Cu16Si4 | 11.543 | 11 | −205.45639 |  | 0.2121 |
| VASP | r2scan+rvv10 | 600 | Cu16Si4 | 11.543 | 22 | −205.35498 | −0.028 | 0.1921 |
| VASP | r2scan+rvv10 (spin) | 500 | Si4S8 | 24.853 | 9 | −106.35600 |  | 0.0833 |
| VASP | r2scan+rvv10 | 600 | Si4S8 | 22.899 | 6 | −106.43515 | 0.018 | 0.0068 |
| VASP | r2scan+rvv10 | 600 | Si4S8 | 22.821 | 7 | −106.44437 | 0.019 | 0.0027 |
| VASP | r2scan+rvv10 | 600 | Si4S8 | 22.821 | 28 | −106.44898 | 0.081 | 0.0061 |
| VASP | r2scan+rvv10 (spin) | 500 | Cu5Si2S7 | 17.419 | 11 | −132.75445 |  | 0.1112 |
| VASP | r2scan+rvv10 | 600 | Cu5Si2S7 | 17.182 | 12 | −132.78664 | 0.004 | 0.0155 |
| VASP | r2scan+rvv10 (spin) | 500 | Cu5Si2S7 | 17.182 | 35 | −132.77059 |  | 0.0468 |
| VASP | r2scan+rvv10 | 500 | Cu5Si2S7 | 17.182 | 35 | −132.77059 |  | 0.0463 |
| VASP | r2scan+rvv10 | 600 | Cu5Si2S7 | 17.182 | 58 | −132.75228 | 0.090 | 0.0596 |
| VASP | r2scan+rvv10 (spin) | 500 | Ce6Si2Cu2S14 | 22.105 | 6 | −375.72164 |  | 0.1084 |
| VASP | r2scan+rvv10 (spin) | 600 | Ce6Si2Cu2S14 | 21.690 | 6 | −375.81417 | −0.012 | 0.0063 |
| VASP | r2scan+rvv10 (spin) | 600 | Ce6Si2Cu2S14 | 21.690 | 16 | −375.81112 | 0.152 | 0.0043 |
| VASP | r2scan+rvv10 | 500 | Ce6Si2Cu2S14 | 21.690 | 9 | −372.20827 |  | 0.2024 |
| VASP | r2scan+rvv10 (spin) | 500 | Ce6Si2Cu2S14 | 21.690 | 9 | −375.77816 |  | 0.0119 |
| VASP | r2scan+rvv10 (spin) | 500 | Ce6Si2Cu2S14 | 21.690 | 9 | −375.77586 |  | 0.0332 |
| VASP | r2scan+rvv10 (spin) | 500 | Ce6Si2Cu2S14 | 21.690 | 15 | −375.77693 |  | 0.0307 |
| VASP | r2scan+rvv10 (spin) | 600 | Ce6Si2Cu2S14 | 21.690 | 9 | −375.80695 | 0.113 | 0.0061 |
| VASP | r2scan+rvv10 (spin) | 500 | Si2S4 | 27.699 | 11 | −53.10317 |  | 0.0246 |
| VASP | r2scan+rvv10 | 600 | Si2S4 | 24.279 | 8 | −53.18074 | 0.004 | 0.0025 |
| VASP | r2scan+rvv10 | 600 | Si2S4 | 24.246 | 8 | −53.18081 | 0.006 | 0.0011 |
| VASP | r2scan+rvv10 | 600 | Si2S4 | 24.246 | 30 | −53.17896 | 0.072 | 0.0045 |
| VASP | r2scan+rvv10 (spin) | 500 | Si4Cu10S14 | 17.481 | 6 | −265.29824 |  | 0.1703 |
| VASP | r2scan+rvv10 | 600 | Si4Cu10S14 | 17.214 | 11 | −265.29843 | 0.005 | 0.0203 |
| VASP | r2scan+rvv10 (spin) | 500 | Si4Cu10S14 | 17.214 | 18 | −265.31546 |  | 0.0292 |
| VASP | r2scan+rvv10 | 500 | Si4Cu10S14 | 17.214 | 18 | −265.31547 |  | 0.0284 |
| VASP | r2scan+rvv10 | 600 | Si4Cu10S14 | 17.214 | 36 | −265.28272 | 0.033 | 0.0246 |
| VASP | r2scan+rvv10 (spin) | 500 | Pt2S2 | 18.652 | 15 | −119.86767 |  | 0.0000 |
| VASP | r2scan+rvv10 | 600 | Pt2S2 | 18.459 | 15 | −119.88481 | 0.136 | 0.0000 |
| VASP | r2scan+rvv10 | 600 | Pt2S2 | 18.459 | 42 | −119.89360 | 0.063 | 0.0000 |
| VASP | r2scan+rvv10 | 600 | Pt2S2 | 18.459 | 40 | −119.89393 | 0.061 | 0.0000 |
| VASP | r2scan+rvv10 (spin) | 500 | Cu3Si1S4 | 17.395 | 8 | −76.10761 |  | 0.1190 |
| VASP | r2scan+rvv10 | 600 | Cu3Si1S4 | 17.201 | 12 | −76.01543 | 0.013 | 0.0098 |
| VASP | r2scan+rvv10 (spin) | 500 | Cu3Si1S4 | 17.201 | 27 | −76.01152 |  | 0.0584 |
| VASP | r2scan+rvv10 | 500 | Cu3Si1S4 | 17.201 | 27 | −76.01152 |  | 0.0598 |
| VASP | r2scan+rvv10 | 600 | Cu3Si1S4 | 17.201 | 48 | −76.00101 | 0.069 | 0.0548 |
| VASP | r2scan+rvv10 (spin) | 500 | Si4Pt4S4 | 16.388 | 12 | −280.43743 |  | 0.1886 |
| VASP | r2scan+rvv10 | 600 | Si4Pt4S4 | 16.203 | 8 | −280.45431 | 0.156 | 0.0200 |
| VASP | r2scan+rvv10 | 600 | Si4Pt4S4 | 16.203 | 26 | −280.48053 | 0.132 | 0.0647 |
| VASP | r2scan+rvv10 (spin) | 500 | Si12S24 | 23.171 | 4 | −318.92089 |  | 0.1266 |
| VASP | r2scan+rvv10 | 600 | Si12S24 | 21.969 | 3 | −319.08913 | 0.012 | 0.0036 |
| VASP | r2scan+rvv10 | 600 | Si12S24 | 21.969 | 12 | −319.13058 | 0.066 | 0.0112 |
| VASP | r2scan+rvv10 (spin) | 500 | Si1Pt2S6 | 17.547 | 10 | −162.80705 |  | 0.3126 |
| VASP | r2scan+rvv10 | 600 | Si1Pt2S6 | 18.993 | 7 | −162.94239 | −0.002 | 0.0017 |
| VASP | r2scan+rvv10 | 600 | Si1Pt2S6 | 19.009 | 7 | −162.94234 | −0.016 | 0.0006 |
| VASP | r2scan+rvv10 | 600 | Si1Pt2S6 | 19.009 | 24 | −162.94618 | 0.071 | 0.0112 |
| VASP | r2scan+rvv10 (spin) | 500 | Ce6Cu1Si2S14 | 22.643 | 6 | −364.36941 |  | 0.1821 |
| VASP | r2scan+rvv10 (spin) | 600 | Ce6Cu1Si2S14 | 21.913 | 6 | −364.53010 | −0.039 | 0.0182 |
| VASP | r2scan+rvv10 | 500 | Ce6Cu1Si2S14 | 21.913 | 16 | −361.90749 |  | 0.2793 |
| VASP | r2scan+rvv10 (spin) | 500 | Ce6Cu1Si2S14 | 21.913 | 16 | −364.44093 |  | 0.0680 |
| VASP | r2scan+rvv10 (spin) | 500 | Ce6Cu1Si2S14 | 21.913 | 16 | −364.41440 |  | 0.0699 |
| VASP | r2scan+rvv10 (spin) | 500 | Ce6Cu1Si2S14 | 21.913 | 40 | −364.46751 |  | 0.0404 |
